# Phonons of MgTeI6 in DFT: Mg3TeI10

Calculated with VASP (r²SCAN+rVV10) and phonopy.

## The displacements

| Run | Atom | Displacement (Å) | Energy above the undisplaced cell (meV) | Restoring force over displacement (eV/Å²) | Electronic steps |
| --- | --- | --- | --- | --- | --- |
| 1 | Mg 1 | −0.0000 −0.0136 0.0147 | 0.67 | 3.354 | 16 |
| 2 | Te 7 | −0.0000 −0.0136 0.0147 | 1.65 | 8.239 | 15 |
| 3 | I 13 | −0.0000 −0.0200 0.0000 | 0.22 | 3.693 | 16 |
| 4 | I 13 | 0.0173 0.0100 0.0000 | −0.22 | 2.148 | 16 |
| 5 | I 13 | 0.0000 0.0000 0.0200 | −0.02 | 3.345 | 16 |
| 6 | Mg 1 | 0.0000 0.0136 −0.0147 | 0.67 | 3.348 | 16 |
| 7 | Te 7 | 0.0000 0.0136 −0.0147 | 1.64 | 8.242 | 14 |
| 8 | I 13 | 0.0000 0.0200 0.0000 | 1.25 | 3.659 | 16 |
| 9 | I 13 | −0.0173 −0.0100 0.0000 | 1.07 | 2.100 | 16 |
| 10 | I 13 | 0.0000 0.0000 −0.0200 | 1.34 | 3.264 | 16 |

## The run that the report quotes

```
DAV:   9    -0.107682902872E+04   -0.86754E-04   -0.48869E-04   416   0.442E-02    0.330E-01
DAV:  10    -0.107682905969E+04   -0.30968E-04   -0.54060E-05   432   0.152E-02    0.188E-01
DAV:  11    -0.107682904207E+04    0.17622E-04   -0.10117E-05   424   0.727E-03    0.112E-01
DAV:  12    -0.107682903374E+04    0.83343E-05   -0.90792E-06   400   0.525E-03    0.581E-02
DAV:  13    -0.107682902546E+04    0.82782E-05   -0.25077E-06   312   0.353E-03    0.333E-02
DAV:  14    -0.107682901530E+04    0.10159E-04   -0.58413E-06   368   0.497E-03    0.179E-02
DAV:  15    -0.107682901457E+04    0.72601E-06   -0.17479E-06   256   0.219E-03
   1 F= -.10768290E+04 E0= -.10768290E+04  d E =-.311755E-12
```

```
  FREE ENERGIE OF THE ION-ELECTRON SYSTEM (eV)
  ---------------------------------------------------
  free  energy   TOTEN  =     -1076.82901457 eV

  energy  without entropy=    -1076.82901457  energy(sigma->0) =    -1076.82901457
 POSITION                                       TOTAL-FORCE (eV/Angst)
 -----------------------------------------------------------------------------------
      0.00000      0.00000      3.39665        -0.005250     -0.007027     -0.006445
      7.27901     -0.00000      3.39665         0.013576      0.007297     -0.018325
      3.63950     -6.30380      3.39665        -0.008242     -0.016062     -0.012362
      0.00000      0.00000     10.18996        -0.000757      0.000534      0.000704
      7.27901     -0.00000     10.18996         0.001052      0.001027      0.001250
      3.63950     -6.30380     10.18996        -0.000289     -0.000771      0.000899
      3.63950      2.08766      3.41131        -0.000069      0.112708     -0.120210
     -0.00000     -4.20254      3.39665         0.002792     -0.008161     -0.009033
      7.27901     -4.20254      3.39665        -0.002806     -0.008188     -0.008951
     -0.00000     -8.40507     10.18996         0.003051      0.003330      0.003769
      7.27901      4.20254     10.18996        -0.002456      0.002448      0.004599
      3.63950     -2.10127     10.18996        -0.000482     -0.001906      0.004176
      2.50106     -8.37235      1.68777         0.075772     -0.057862      0.071566
      9.78006      4.23525      1.68777         0.051718     -0.024736      0.034184
      6.14056     -2.06855      1.68777         0.051926     -0.024408      0.036856
      2.36064      0.04836      1.68777        -0.005470      0.050802      0.040995
      9.63964      0.04836      1.68777        -0.000637      0.059571      0.036623
      6.00014     -6.25545      1.68777        -0.001172      0.061858      0.036992
      6.05681      2.02020      1.68777        -0.066938     -0.045280      0.060434
      2.41730     -4.28361      1.68777        -0.051447     -0.028296      0.035569
      9.69631     -4.28361      1.68777        -0.047746     -0.031956      0.036091
      4.91836      0.04836      5.10553         0.015668      0.013745      0.008845
      1.27886     -6.25545      5.10553         0.002495      0.060553     -0.031511
      8.55787     -6.25545      5.10553         0.005879      0.058943     -0.033483
      9.78007     -4.23525      8.48107         0.051367      0.024410      0.032027
      6.14057      2.06855      8.48107         0.052017      0.024530      0.034823
      2.50106     -4.23525      8.48107         0.051967      0.025592      0.033079
      2.41731     -8.32400      8.48107        -0.048767      0.032009      0.033286
      9.69632      4.28361      8.48107        -0.045994      0.032856      0.032658
      6.05681     -2.02020      8.48107        -0.047300      0.032457      0.031475
      9.63965     -0.04836      8.48107        -0.004323     -0.058015      0.033718
      6.00015     -6.35216      8.48107        -0.003762     -0.057451      0.034465
      2.36064     -0.04836      8.48107        -0.003648     -0.057199      0.033511
      8.50121     -2.02020     11.89884         0.048000      0.032569     -0.034097
      4.86170     -8.32400     11.89884         0.049711      0.032570     -0.033245
      1.22220     -2.02020     11.89884         0.049436      0.032909     -0.033905
      1.27887     -6.35216     11.89884         0.003070     -0.059556     -0.036969
      8.55787     -6.35216     11.89884         0.003067     -0.059606     -0.035174
      4.91837     -0.04836     11.89884         0.003613     -0.058335     -0.033501
      1.13845    -10.53906     11.89884        -0.052996      0.025118     -0.034821
      8.41745      2.06855     11.89884        -0.052847      0.026074     -0.034500
      4.77795     -4.23525     11.89884        -0.052758      0.027455     -0.034542
      4.77794     -8.37235      5.10553        -0.050554     -0.033627     -0.024307
      1.13844     -2.06855      5.10553        -0.051445     -0.022618     -0.031292
      8.41745     -2.06855      5.10553        -0.053788     -0.019880     -0.031031
      1.22219    -10.58741      5.10553         0.031527     -0.035425     -0.011891
      8.50120      2.02020      5.10553         0.045945     -0.032477     -0.030562
      4.86170     -4.28361      5.10553         0.048294     -0.032524     -0.032436
 -----------------------------------------------------------------------------------
    total drift:                                0.000006      0.000014      0.000018
```

## Frequencies at the wave vectors that the supercell holds, in THz

(−0.333, −0.333, 0.000): 0.90 0.93 0.93 0.97 1.18 1.18 1.25 1.25 1.26 1.27 1.29 1.29 1.48 1.48 1.54 1.65 1.76 1.76 1.95 1.95 2.05 2.09 2.10 2.10 2.19 2.19 2.34 2.34 2.90 2.96 3.30 3.30 3.30 3.32 3.54 3.54 3.91 3.91 4.37 4.37 4.49 4.83 6.23 6.25 6.36 6.36 6.51 6.51
